# A search under pressure: RbMg2Tl4HgI10

DFT here is VASP in r²SCAN+rVV10.

S43 at 2 GPa, as DFT relaxed it:
P1; a 4.368, b 13.635, c 21.291, α 82.8, β 84.4, γ 89.7
Rb 0.959 0.852 0.418
Rb 0.015 0.501 0.313
Mg 0.599 0.712 0.137
Mg 0.481 0.173 0.345
Mg 0.725 0.294 0.843
Mg 0.827 0.830 0.638
Tl 0.174 0.890 0.964
Tl 0.149 0.119 0.017
Tl 0.353 0.132 0.558
Tl 0.323 0.494 0.676
Tl 0.252 0.976 0.796
Tl 0.212 0.604 0.889
Tl 0.067 0.031 0.185
Tl 0.114 0.407 0.090
Hg 0.226 0.413 0.535
Hg 0.505 0.577 0.488
I 0.792 0.305 0.613
I 0.718 0.790 0.872
I 0.493 0.679 0.369
I 0.605 0.218 0.106
I 0.290 0.750 0.718
I 0.809 0.020 0.675
I 0.759 0.499 0.792
I 0.264 0.250 0.761
I 0.024 0.248 0.263
I 0.510 0.983 0.303
I 0.573 0.508 0.184
I 0.061 0.758 0.218
I 0.385 0.893 0.545
I 0.884 0.653 0.577
I 0.705 0.091 0.895
I 0.186 0.342 0.932
I 0.934 0.101 0.438
I 0.470 0.342 0.409
I 0.618 0.916 0.083
I 0.140 0.667 0.045
Rb has 8 I at 3.45–4.05 Å; Mg has 6 I at 2.80–3.05 Å; Tl has 6 to 8 I at 3.28–3.92 Å; Hg has 2 I at 2.71–3.05 Å.

VASP's OSZICAR for S43 at 2 GPa, and the stress from its OUTCAR, to which the script adds a correction for the finite basis (the Pulay stress):
       N       E                     dE             d eps       ncg     rms          rms(c)
DAV:   1    -0.108590061592E+04   -0.10859E+04   -0.90878E+00  3376   0.154E+01    0.143E+01
DAV:   2    -0.108585494775E+04    0.45668E-01   -0.10415E+00  4144   0.571E+00    0.121E+01
DAV:   3    -0.108585841173E+04   -0.34640E-02   -0.48889E-01  3904   0.404E+00    0.695E+00
DAV:   4    -0.108583766556E+04    0.20746E-01   -0.18695E-01  3936   0.296E+00    0.224E+00
DAV:   5    -0.108584006937E+04   -0.24038E-02   -0.29305E-02  4392   0.499E-01    0.358E+00
DAV:   6    -0.108584109690E+04   -0.10275E-02   -0.62690E-03  4240   0.465E-01    0.942E-01
DAV:   7    -0.108584166686E+04   -0.56996E-03   -0.30837E-03  4176   0.195E-01    0.305E+00
DAV:   8    -0.108584059924E+04    0.10676E-02   -0.13526E-03  4248   0.195E-01    0.289E+00
DAV:   9    -0.108584019597E+04    0.40326E-03   -0.11320E-03  3784   0.135E-01    0.200E+00
DAV:  10    -0.108584009545E+04    0.10052E-03   -0.29783E-04  3688   0.682E-02    0.123E+00
DAV:  11    -0.108584008298E+04    0.12468E-04   -0.49783E-05  2288   0.276E-02    0.114E+00
DAV:  12    -0.108584000992E+04    0.73062E-04   -0.17490E-04  3408   0.725E-02    0.481E-01
DAV:  13    -0.108584001316E+04   -0.32426E-05   -0.17368E-04  3616   0.423E-02    0.121E-01
DAV:  14    -0.108584001186E+04    0.13034E-05   -0.15130E-05  1848   0.244E-02
   1 F= -.10858400E+04 E0= -.10858400E+04  d E =-.125972E-36
  in kB      17.48788    20.16880    20.41352     0.00515    -0.01031    -0.01529
  external pressure =       19.36 kB  Pullay stress =        0.00 kB

S32 at 2 GPa, as DFT relaxed it:
P1; a 4.364, b 13.578, c 21.453, α 82.7, β 84.5, γ 89.8
Rb 0.120 0.019 0.205
Rb 0.360 0.495 0.683
Mg 0.778 0.287 0.859
Mg 0.891 0.825 0.654
Mg 0.650 0.700 0.153
Mg 0.542 0.170 0.367
Tl 0.202 0.109 0.031
Tl 0.227 0.879 0.980
Tl 0.012 0.866 0.445
Tl 0.053 0.498 0.321
Tl 0.163 0.395 0.107
Tl 0.415 0.138 0.584
Tl 0.308 0.968 0.812
Tl 0.261 0.592 0.905
Hg 0.130 0.588 0.459
Hg 0.898 0.420 0.513
I 0.581 0.694 0.383
I 0.656 0.207 0.125
I 0.883 0.313 0.628
I 0.770 0.781 0.890
I 0.081 0.248 0.284
I 0.559 0.979 0.333
I 0.617 0.495 0.204
I 0.111 0.742 0.235
I 0.349 0.750 0.736
I 0.866 0.018 0.694
I 0.803 0.491 0.811
I 0.316 0.240 0.779
I 0.987 0.109 0.460
I 0.500 0.350 0.423
I 0.670 0.905 0.100
I 0.189 0.655 0.063
I 0.438 0.900 0.564
I 0.904 0.657 0.588
I 0.757 0.082 0.913
I 0.236 0.332 0.951
Rb has 8 I at 3.48–3.80 Å; Mg has 6 I at 2.79–3.05 Å; Tl has 6 to 8 I at 3.28–3.96 Å; Hg has 2 or 3 I at 2.71–3.25 Å.

VASP's OSZICAR for S32 at 2 GPa, and the stress from its OUTCAR, to which the script adds a correction for the finite basis (the Pulay stress):
       N       E                     dE             d eps       ncg     rms          rms(c)
DAV:   1    -0.108595383919E+04   -0.10860E+04   -0.91043E+00  3464   0.163E+01    0.160E+01
DAV:   2    -0.108591702576E+04    0.36813E-01   -0.11551E+00  4032   0.561E+00    0.127E+01
DAV:   3    -0.108589283528E+04    0.24190E-01   -0.47764E-01  3968   0.409E+00    0.777E+00
DAV:   4    -0.108588127888E+04    0.11556E-01   -0.19121E-01  3888   0.294E+00    0.255E+00
DAV:   5    -0.108588247467E+04   -0.11958E-02   -0.26338E-02  4384   0.526E-01    0.339E+00
DAV:   6    -0.108588214053E+04    0.33414E-03   -0.57371E-03  4240   0.400E-01    0.716E-01
DAV:   7    -0.108588196898E+04    0.17155E-03   -0.29054E-03  4088   0.186E-01    0.204E+00
DAV:   8    -0.108588154722E+04    0.42176E-03   -0.10890E-03  4384   0.167E-01    0.121E+00
DAV:   9    -0.108588150550E+04    0.41714E-04   -0.59059E-04  3824   0.718E-02    0.445E-01
DAV:  10    -0.108588150912E+04   -0.36135E-05   -0.44559E-05  2296   0.321E-02
   1 F= -.10858815E+04 E0= -.10858815E+04  d E =-.685286E-38
  in kB      17.00758    20.71720    20.04141     0.06138    -0.05498    -0.00496
  external pressure =       19.26 kB  Pullay stress =        0.00 kB

S70 at 2 GPa, as DFT relaxed it:
P1; a 4.352, b 13.597, c 21.417, α 83.1, β 84.6, γ 89.8
Rb 0.021 0.510 0.313
Rb 0.311 0.497 0.674
Mg 0.596 0.710 0.139
Mg 0.484 0.172 0.343
Mg 0.729 0.293 0.845
Mg 0.829 0.837 0.635
Tl 0.961 0.864 0.416
Tl 0.174 0.886 0.964
Tl 0.150 0.114 0.017
Tl 0.356 0.134 0.559
Tl 0.255 0.976 0.795
Tl 0.208 0.598 0.895
Tl 0.068 0.029 0.185
Tl 0.115 0.404 0.091
Hg 0.219 0.413 0.524
Hg 0.478 0.585 0.489
I 0.794 0.312 0.610
I 0.719 0.788 0.871
I 0.494 0.690 0.371
I 0.606 0.215 0.107
I 0.291 0.757 0.715
I 0.812 0.026 0.673
I 0.752 0.499 0.799
I 0.268 0.247 0.762
I 0.026 0.248 0.262
I 0.510 0.980 0.305
I 0.575 0.506 0.186
I 0.060 0.758 0.220
I 0.387 0.897 0.541
I 0.878 0.659 0.575
I 0.707 0.088 0.895
I 0.188 0.337 0.935
I 0.939 0.104 0.436
I 0.488 0.344 0.405
I 0.619 0.914 0.085
I 0.137 0.665 0.048
Rb has 8 I at 3.45–3.86 Å; Mg has 6 I at 2.80–3.05 Å; Tl has 6 to 8 I at 3.30–3.99 Å; Hg has 2 or 3 I at 2.73–3.27 Å.

VASP's OSZICAR for S70 at 2 GPa, and the stress from its OUTCAR, to which the script adds a correction for the finite basis (the Pulay stress):
       N       E                     dE             d eps       ncg     rms          rms(c)
DAV:   1    -0.108582960963E+04   -0.10858E+04   -0.85546E+00  3184   0.142E+01    0.134E+01
DAV:   2    -0.108582024547E+04    0.93642E-02   -0.87737E-01  4320   0.502E+00    0.127E+01
DAV:   3    -0.108580921057E+04    0.11035E-01   -0.21480E-01  3976   0.240E+00    0.353E+00
DAV:   4    -0.108580687044E+04    0.23401E-02   -0.53099E-02  4336   0.129E+00    0.228E+00
DAV:   5    -0.108580726734E+04   -0.39690E-03   -0.88467E-03  4432   0.304E-01    0.220E+00
DAV:   6    -0.108580725745E+04    0.98844E-05   -0.19045E-03  4416   0.216E-01    0.318E-01
DAV:   7    -0.108580726322E+04   -0.57705E-05   -0.52685E-04  4296   0.905E-02    0.195E-01
DAV:   8    -0.108580726520E+04   -0.19783E-05   -0.11177E-04  3368   0.401E-02    0.200E-01
DAV:   9    -0.108580726541E+04   -0.21229E-06   -0.20720E-05  1832   0.218E-02
   1 F= -.10858073E+04 E0= -.10858073E+04  d E =-.404704E-41
  in kB      16.79186    20.88972    20.27958    -0.03176    -0.03970    -0.06298
  external pressure =       19.32 kB  Pullay stress =        0.00 kB

Tl4HgI6 at 2 GPa, as DFT relaxed it:
P4/mnc; a 9.033, b 9.033, c 9.172, α 90.0, β 90.0, γ 90.0
Tl 8g 0.857 0.357 0.250
Hg 2b 0.500 0.500 0.000
I 8h 0.173 0.353 0.000
I 4e 0.500 0.500 0.297
Tl has 8 I at 3.41–3.66 Å; Hg has 6 I at 2.72–3.24 Å.

VASP's OSZICAR for Tl4HgI6 at 2 GPa, and the stress from its OUTCAR, to which the script adds a correction for the finite basis (the Pulay stress):
       N       E                     dE             d eps       ncg     rms          rms(c)
DAV:   1    -0.824112596198E+03   -0.82411E+03   -0.48819E+00  2552   0.134E+01    0.378E+00
DAV:   2    -0.824106348259E+03    0.62479E-02   -0.47861E-01  2784   0.416E+00    0.275E+00
DAV:   3    -0.824102044846E+03    0.43034E-02   -0.74242E-02  2792   0.153E+00    0.942E-01
DAV:   4    -0.824102365541E+03   -0.32069E-03   -0.59719E-03  3016   0.452E-01    0.468E-01
DAV:   5    -0.824102386392E+03   -0.20851E-04   -0.11384E-03  3048   0.147E-01    0.122E-01
DAV:   6    -0.824102382848E+03    0.35445E-05   -0.16126E-04  2496   0.662E-02    0.542E-02
DAV:   7    -0.824102384943E+03   -0.20950E-05   -0.29359E-05  1824   0.269E-02
   1 F= -.82410238E+03 E0= -.82410238E+03  d E =-.216202E-74
  in kB      20.11539    20.11539    19.65719     0.00000     0.00000    -0.00000
  external pressure =       19.96 kB  Pullay stress =        0.00 kB

MgTl4I6 at 2 GPa, as DFT relaxed it:
P4/mnc; a 8.784, b 8.784, c 9.585, α 90.0, β 90.0, γ 90.0
Mg 2a 0.000 0.000 0.000
Tl 8g 0.360 0.860 0.250
I 8h 0.693 0.854 0.000
I 4e 0.000 0.000 0.292
Mg has 6 I at 2.80–2.98 Å; Tl has 8 I at 3.38–3.78 Å.

VASP's OSZICAR for MgTl4I6 at 2 GPa, and the stress from its OUTCAR, to which the script adds a correction for the finite basis (the Pulay stress):
       N       E                     dE             d eps       ncg     rms          rms(c)
DAV:   1    -0.739787597448E+03   -0.73979E+03   -0.48660E+00  1944   0.136E+01    0.352E+00
DAV:   2    -0.739787454514E+03    0.14293E-03   -0.50890E-01  2416   0.454E+00    0.306E+00
DAV:   3    -0.739780615341E+03    0.68392E-02   -0.59149E-02  2112   0.145E+00    0.789E-01
DAV:   4    -0.739780953317E+03   -0.33798E-03   -0.52201E-03  2544   0.381E-01    0.411E-01
DAV:   5    -0.739780967343E+03   -0.14026E-04   -0.17023E-04  2208   0.514E-02    0.294E-01
DAV:   6    -0.739780956567E+03    0.10776E-04   -0.20889E-04  1944   0.599E-02    0.620E-02
DAV:   7    -0.739780966760E+03   -0.10193E-04   -0.30956E-05  1800   0.220E-02    0.239E-02
DAV:   8    -0.739780969548E+03   -0.27876E-05   -0.32662E-06  1008   0.125E-02
   1 F= -.73978097E+03 E0= -.73978097E+03  d E =-.249133E-46
  in kB      19.64344    19.64344    19.68197     0.00000    -0.00000    -0.00000
  external pressure =       19.66 kB  Pullay stress =        0.00 kB

MgI2 at 2 GPa, as DFT relaxed it:
P-3m1; a 4.079, b 4.079, c 6.576, α 90.0, β 90.0, γ 120.0
Mg 1b 0.000 0.000 0.500
I 2d 0.333 0.667 0.753
Mg has 6 I at 2.88 Å.

VASP's OSZICAR for MgI2 at 2 GPa, and the stress from its OUTCAR, to which the script adds a correction for the finite basis (the Pulay stress):
       N       E                     dE             d eps       ncg     rms          rms(c)
DAV:   1    -0.563389557349E+02   -0.56339E+02   -0.47131E-01  1416   0.374E+00    0.174E+00
DAV:   2    -0.563299739805E+02    0.89818E-02   -0.18226E-02  1672   0.751E-01    0.105E+00
DAV:   3    -0.563279540264E+02    0.20200E-02   -0.42301E-03  1512   0.390E-01    0.356E-01
DAV:   4    -0.563279347744E+02    0.19252E-04   -0.93996E-04  1744   0.135E-01    0.115E-01
DAV:   5    -0.563279063069E+02    0.28467E-04   -0.47681E-05  1544   0.332E-02    0.663E-02
DAV:   6    -0.563278987422E+02    0.75647E-05   -0.24639E-05  1664   0.237E-02    0.205E-02
DAV:   7    -0.563278995591E+02   -0.81697E-06   -0.29804E-06  1624   0.850E-03
   1 F= -.56327900E+02 E0= -.56327900E+02  d E =-.451576E-12
  in kB      18.70433    18.70433    19.61637    -0.00000    -0.00000    -0.00000
  external pressure =       19.01 kB  Pullay stress =        0.00 kB

RbMgI3 at 2 GPa, as DFT relaxed it:
Pnma; a 9.848, b 4.286, c 16.168, α 90.0, β 90.0, γ 90.0
Rb 4c 0.928 0.750 0.327
Mg 4c 0.661 0.750 0.557
I 4c 0.213 0.250 0.289
I 4c 0.668 0.750 0.996
I 4c 0.028 0.750 0.105
Rb has 9 I at 3.55–4.08 Å; Mg has 6 I at 2.79–2.95 Å.

VASP's OSZICAR for RbMgI3 at 2 GPa, and the stress from its OUTCAR, to which the script adds a correction for the finite basis (the Pulay stress):
       N       E                     dE             d eps       ncg     rms          rms(c)
DAV:   1    -0.399947993644E+03   -0.39995E+03   -0.45115E+00  3336   0.716E+00    0.159E+01
DAV:   2    -0.399951848986E+03   -0.38553E-02   -0.30478E-01  3880   0.151E+00    0.537E+00
DAV:   3    -0.399952584718E+03   -0.73573E-03   -0.31639E-02  5168   0.388E-01    0.545E+00
DAV:   4    -0.399950229851E+03    0.23549E-02   -0.11685E-02  4012   0.479E-01    0.208E+00
DAV:   5    -0.399950672201E+03   -0.44235E-03   -0.58143E-03  3632   0.184E-01    0.121E+00
DAV:   6    -0.399950609895E+03    0.62306E-04   -0.26501E-04  4640   0.417E-02    0.399E-01
DAV:   7    -0.399950581528E+03    0.28368E-04   -0.93534E-05  3536   0.270E-02    0.448E-01
DAV:   8    -0.399950569572E+03    0.11955E-04   -0.53621E-05  3616   0.225E-02    0.212E-01
DAV:   9    -0.399950567255E+03    0.23174E-05   -0.13485E-05  2656   0.858E-03
   1 F= -.39995057E+03 E0= -.39995057E+03  d E =-.435910E-26
  in kB      19.81625    19.18595    19.90812     0.00000     0.00000     0.00000
  external pressure =       19.64 kB  Pullay stress =        0.00 kB

Hg at 2 GPa, as DFT relaxed it:
P-1; a 2.946, b 2.962, c 8.581, α 90.6, β 93.6, γ 106.9
Hg 2i 0.339 0.001 0.333
Hg 1a 0.000 0.000 0.000
Hg has 8 neighbours at 2.95–3.52 Å.

VASP's OSZICAR for Hg at 2 GPa, and the stress from its OUTCAR, to which the script adds a correction for the finite basis (the Pulay stress):
       N       E                     dE             d eps       ncg     rms          rms(c)
DAV:   1    -0.146062989894E+03   -0.14606E+03   -0.83780E-01 36070   0.132E+01    0.142E+00
DAV:   2    -0.146031780110E+03    0.31210E-01   -0.10815E-01 41653   0.437E+00    0.707E-01
DAV:   3    -0.146030389912E+03    0.13902E-02   -0.11295E-02 39488   0.969E-01    0.250E-01
DAV:   4    -0.146030192718E+03    0.19719E-03   -0.48315E-04 34489   0.354E-01    0.762E-02
DAV:   5    -0.146030100853E+03    0.91865E-04   -0.85486E-05 39533   0.851E-02    0.287E-02
DAV:   6    -0.146030091288E+03    0.95653E-05   -0.75036E-06 29645   0.285E-02    0.140E-02
DAV:   7    -0.146030094052E+03   -0.27647E-05   -0.97815E-07 23333   0.104E-02    0.302E-03
DAV:   8    -0.146030094836E+03   -0.78388E-06   -0.15997E-07 15700   0.557E-03
   1 F= -.14603009E+03 E0= -.14602787E+03  d E =-.443975E-02
  in kB      26.29500    24.41260    19.70958     2.65849    -0.45751    -0.18628
  external pressure =       23.47 kB  Pullay stress =        0.00 kB
